# The study of a defect in HSE06 for F2-1: Al2ZnW3O13

Its self-consistent runs, the preliminary ones and those for corrections included. Energies and band edges depend on the cutoff and k-points, and different programs and functionals share no zero. A gap that is reported also takes in k-points off these meshes
| Program | Functional | Cutoff (eV) | Cell | Å³/atom | k-points | Energy (eV) | Band edges on its mesh (eV) | Pressure (GPa) | Largest force (eV/Å) |
| --- | --- | --- | --- | --- | --- | --- | --- | --- | --- |
| Our DFT code | r2scan+rvv10 | 500 | Zn2Al4W6O26 | 11.398 | 14 | −85977.88746 | 6.9357 10.3846 | −0.395 | 0.1770 |
| Our DFT code | r2scan+rvv10 | 500 | Zn2Al4W6O26 | 11.394 | 14 | −85977.89150 | 6.9476 10.4104 | −0.003 | 0.0033 |
| Our DFT code | r2scan+rvv10 | 500 | Zn2Al4W6O26 | 11.394 | 51 | −85977.89151 | 6.9517 10.4099 | −0.003 | 0.0032 |
| Our DFT code | r2scan (the frozen core as stored) | 500 | Zn2Al4W6O26 | 11.394 | 14 | −86006.14272 | 6.9558 10.4203 | 1.048 | 0.0822 |
| Our DFT code | r2scan (the frozen core as stored) | 500 | Zn2Al4W6O26 | 11.394 | 51 | −86006.14273 | 6.9599 10.4198 | 1.048 | 0.0822 |
| Our DFT code | r2scan (the frozen core as stored) | 500 | Zn2Al4W6O26 | 11.394 | 51 | −86006.14273 | 6.9599 10.4198 |  |  |
| Our DFT code | hse06 (the frozen core as stored) | 500 | Zn2Al4W6O26 | 11.394 | 10 | −85872.16027 | 6.1865 10.7354 |  |  |
| Our DFT code | r2scan (the frozen core as stored) | 500 | Zn2Al4W6O26 | 11.394 | 26 | −86006.14266 | 6.9566 10.4223 | 1.048 | 0.0823 |
| VASP | r2scan | 420 | Zn2Al4W6O26 | 11.394 | 26 | −601.81022 |  | −1.178 | 0.1978 |
| VASP | r2scan+rvv10 | 420 | Zn2Al4W6O26 | 11.394 | 26 | −595.14415 |  | −2.239 | 0.2425 |
| Our DFT code | r2scan | 500 | Zn2Al4W6O26 | 11.394 | 14 | −86006.11657 | 6.9618 10.4290 | 1.253 | 0.0640 |
| Our DFT code | r2scan | 500 | Zn2Al4W6O26 | 11.394 | 51 | −86006.11658 | 6.9659 10.4285 | 1.253 | 0.0640 |
| Our DFT code | r2scan | 500 | Zn2Al4W6O26 | 11.394 | 14 | −86006.11657 | 6.9618 10.4290 |  |  |

Its other runs
| Program | Run | Functional | Cutoff or basis | Atoms | k-mesh | Charge | Energy (eV) | Levels round the gap (eV) |
| --- | --- | --- | --- | --- | --- | --- | --- | --- |
| VASP | supercell | pbesol | 300 eV | 114 | one point |  | −972.50772 | 2.394 2.396 5.375 5.388 |
| VASP | supercell | pbesol | 300 eV | 114 | one point | -1 | −961.74887 | 2.320 2.396 5.331 5.353 |
| VASP | supercell | pbesol | 300 eV | 114 | one point | -1 | −961.47083 | 2.378 2.435 5.333 5.377 |
| VASP | supercell | pbesol | 300 eV | 114 | one point | -1 | −961.51062 | 2.376 2.471 5.335 5.367 |
| VASP | supercell | pbesol | 300 eV | 114 | one point | +1 | −966.36169 | 2.235 2.250 2.267 5.332 |
| VASP | supercell | pbesol | 300 eV | 114 | one point | +1 | −966.36493 | 2.233 2.247 2.265 5.333 |
| VASP | supercell | pbesol | 300 eV | 114 | one point | +1 | −964.95632 | 2.359 2.422 3.989 5.053 |
| VASP | supercell | pbesol | 300 eV | 114 | one point |  | −964.10759 | 2.256 2.283 5.336 5.359; 2.296 2.315 2.340 5.338 |
| VASP | supercell | pbesol | 300 eV | 114 | one point |  | −964.10787 | 2.264 2.285 5.337 5.359; 2.293 2.314 2.342 5.340 |
| VASP | supercell | pbesol | 300 eV | 114 | one point |  | −964.10681 | 2.256 2.282 5.338 5.360; 2.294 2.314 2.336 5.341 |
| VASP | supercell | r2scan+rvv10 | 420 eV | 114 | one point |  | −1785.48186 | 1.746 1.753 5.111 5.131 |
| VASP | supercell | r2scan+rvv10 | 420 eV | 114 | one point | -1 | −1779.43727 | 1.672 1.756 5.064 5.089 |
| VASP | supercell | r2scan+rvv10 | 420 eV | 114 | one point | +1 | −1781.51234 | 1.717 1.786 3.832 4.790 |
| VASP | supercell | r2scan+rvv10 | 420 eV | 114 | one point |  | −1781.19560 | 1.644 1.663 5.074 5.102; 1.673 1.689 1.736 5.077 |
| VASP | supercell distorted for a carrier | pbesol | 300 eV | 114 | one point | -1 | −960.99459 | 2.762 3.309 5.238 5.277 |
| VASP | supercell distorted for a carrier | pbesol | 300 eV | 114 | one point | -1 | −960.68772 | 3.018 3.705 5.288 5.350 |
| VASP | supercell distorted for a carrier | pbesol | 300 eV | 114 | one point | -1 | −960.95990 | 2.789 3.517 5.271 5.302 |
| VASP | supercell distorted for a carrier | pbesol | 300 eV | 114 | one point | -1 | −960.92788 | 2.615 3.608 5.281 5.298 |
| VASP | supercell distorted for a carrier | pbesol | 300 eV | 114 | one point | -1 | −960.92846 | 2.807 3.553 5.272 5.303 |
| VASP | supercell distorted for a carrier | r2scan+rvv10 | 420 eV | 114 | one point | -1 | −1778.46386 | 2.083 3.176 4.998 5.019 |
| VASP | supercell distorted for a carrier | r2scan+rvv10 | 420 eV | 114 | one point | -1 | −1778.52535 | 2.310 3.082 4.997 5.039 |
| VASP | supercell | pbesol | 300 eV | 114 | one point | -1 | −961.74722 | 2.321 2.394 5.332 5.352 |
| VASP | supercell | pbesol | 300 eV | 114 | one point | -1 | −961.74924 | 2.320 2.392 5.330 5.355 |
| VASP | supercell | pbesol | 300 eV | 114 | one point |  | −972.50628 | 2.396 2.400 5.372 5.388 |
| VASP | supercell | hse06 | 420 eV | 114 | one point | -1 | −1122.68976 | 0.934 1.002 5.358 5.385 |
| VASP | supercell | hse06 | 420 eV | 114 | one point |  | −1133.35701 | 0.997 1.006 5.409 5.424 |
| VASP | supercell | hse06 | 420 eV | 114 | one point |  | −1124.34259 | 0.963 1.033 5.316 5.408; 0.965 1.035 2.764 5.355 |
